# Molecular dynamics: survival, melting and thermal motion: Y2Ti3Pb3H30, polymorph S26

The nominal charges in Y2Ti3Pb3H30 are Y +3, Ti +4, Pb +4 and H -1.

Heating polymorph S26 at 20 K/ps and zero pressure in the learned potential (456 atoms, classical nuclei, and no surface, so a crystal superheats); ± is the standard error over runs, or half the step between readings if larger; sliding layers or chains would also count as lost order and as flow
run   mean order stays under 0.25 (K)  all atoms flow (K)  run ended (K)
1     477                              none                1588, twice its volume
2     477                              1628                1628, twice its volume
3     596                              none                1588, twice its volume
mean  516 ± 40                         none

A slab of the crystal beside its melt
no result: The heating gave no melt.

Fixed temperatures, 25 ps each; ± is from five blocks, taken 1.5 times for their correlation; the enthalpy is from the crystal at rest; order is 1 at rest, and falls to 0 in a liquid but also where whole layers slide or groups turn; moves are over the last 20 ps, after settling; relaxed is the last frame at 0 K against the start
T set (K)  found (K)  enthalpy (meV/atom)  V (Å³/atom)     mean order  elements' order  atoms beyond 2 Å, 6 Å (%)  relaxed (meV/atom)
300        296        63.4 ± 1.4           15.258 ± 0.221  0.32        0.22 to 0.93     48, 47                     -3.6
450        444        89.1 ± 1.4           15.901 ± 0.241  0.25        0.16 to 0.87     53, 47                     -15.3
600        591        119.2 ± 3.1          16.515 ± 0.334  0.23        0.05 to 0.84     59, 47                     -14.2
775        775        162.0 ± 2.0          16.928 ± 0.430  0.20        0.02 to 0.83     64, 48                     -15.0
925        922        196.2 ± 1.9          18.296 ± 0.340  0.10        0.04 to 0.46     75, 50                     -9.4

The runs that lost their order. Lost order needn't be melting: an element whose atoms stay, or that keeps a reflection well above chance (2/√atoms), is still ordered, as when groups turn or layers or chains slide. Its size is the Bragg amplitude per atom, at most 1, over three frames from the last fifth of the run, and only reflections over chance or 0.5 at rest are searched. Indices refer to the smallest cell (a, b, c = 3.24, 3.34, 48.20 Å; α, β, γ = 88°, 89°, 90°), whose axes needn't be the conventional cell's
T (K)  element  atoms  beyond 2 Å  beyond 6 Å  its strongest reflection  at rest  at the end  chance can give
925    H        360    318         225         0 2 1                     0.83     0.28        0.11
925    Ti       36     0           0           0 0 1                     0.98     0.99        0.33
925    Y        24     0           0           0 0 1                     0.98     0.99        0.41
925    Pb       36     24          3           0 0 1                     0.96     0.97        0.33

Straight lines through the runs set at 300 and 450 K, against the temperatures found; within that range the frame from 450 K relaxes to 11.7 meV per atom below that from 300 K
volume expansion (10⁻⁶/K)  279 ± 142
heat capacity (k/atom)     2.02 ± 0.15

In polymorph S26 the volume had not settled at fixed temperature: over the 10 ps in which it was averaged, it drifted by +6.6% at 300 K, +7.0% at 450 K, +9.3% at 600 K, +11.9% at 775 K and +8.2% at 925 K. So those runs' volumes and enthalpies aren't equilibrium values, which the ± doesn't cover. The expansion and heat capacity partly measure that drift. There are too few colder, steady runs to fit them without it, so neither is known.

Motion with no defects put in: the thermal factor B at 300 K, which is 8π² times an atom's variance along one direction, among those that kept to one site; and the moves from start to end of 20 ps at 775 K; D is an upper limit where under two atoms went 6 Å
element  B (Å²)       atoms in B  atoms beyond 2 Å  beyond 6 Å  D (cm²/s)
H        1.02 ± 0.03  141         281 of 360        217         1.28e-3 ± 8.14e-5
Ti       0.65 ± 0.04  36          0 of 36           0           not resolved
Y        0.68 ± 0.02  24          0 of 24           0           not resolved
Pb       3.22 ± 0.68  8           11 of 36          0           at most 5.07e-6 ± 1.16e-6

Wall time and hardware
Molecular dynamics (heating, fixed temperatures, with vacancies) in the learned potential, 456 atoms, 855746 configurations: 3596 s on one NVIDIA H100 shared with up to 1 other run


